# Band alignment by G₀W₀ for MgAt2: MgAlAt5

Its self-consistent runs, the preliminary ones and those for corrections included. Energies and band edges depend on the cutoff and k-points, and different programs and functionals share no zero. A gap that is reported also takes in k-points off these meshes
| Program | Functional | Cutoff (eV) | Cell | Å³/atom | k-points | Energy (eV) | Band edges on its mesh (eV) | Pressure (GPa) | Largest force (eV/Å) |
| --- | --- | --- | --- | --- | --- | --- | --- | --- | --- |
| Our DFT code | r2scan+rvv10 | 500 | Mg1At2 | 37.498 | 25 | −37454.47805 | 6.2998 9.2764 | 0.036 | 0.0215 |
| Our DFT code | r2scan+rvv10 | 500 | Mg1At2 | 37.498 | 104 | −37454.48000 | 6.2991 9.2760 | 0.027 | 0.0229 |
| Our DFT code | r2scan+rvv10 | 500 | Mg1At2 | 37.498 | 25 | −37454.47805 | 6.2998 9.2764 |  |  |
| Our DFT code | r2scan+rvv10 | 500 | At4Mg2 | 66.259 | 7 | −74908.68672 | 0.9196 4.1824 | 0.111 | 0.0194 |
| Our DFT code | r2scan+rvv10 | 500 | At4Mg2 | 66.259 | 9 | −74908.73460 | 0.9134 4.1779 | 0.048 | 0.0245 |
| Our DFT code | r2scan+rvv10 | 500 | Mg1At2 | 37.498 | 51 | −37454.47261 | 6.3011 9.2772 | 0.065 | 0.0206 |
| Our DFT code | r2scan+rvv10 | 500 | At14Mg7 | 67.886 | 6 | −262180.05313 | 0.6843 3.8809 | −0.086 | 0.0157 |
| Our DFT code | r2scan+rvv10 | 500 | At14Mg7 | 67.886 | 6 | −262180.11211 | 0.6821 3.8791 | −0.107 | 0.0157 |
| Our DFT code | r2scan+rvv10 | 500 | Mg1At2 | 37.498 | 56 | −37454.47729 | 6.2999 9.2765 | 0.040 | 0.0218 |
| Our DFT code | r2scan+rvv10 | 500 | At14Mg7 | 67.682 | 6 | −262180.05213 | 0.7091 3.9066 | −0.061 | 0.0108 |
| Our DFT code | r2scan+rvv10 | 500 | At14Mg7 | 67.682 | 6 | −262180.11718 | 0.7069 3.9049 | −0.082 | 0.0108 |
| Our DFT code | r2scan+rvv10 | 500 | Mg1At2 | 37.498 | 56 | −37454.47704 | 6.2999 9.2765 | 0.041 | 0.0216 |
| Our DFT code | r2scan+rvv10 | 500 | At14Mg7 | 78.550 | 6 | −262179.81227 | −0.3138 2.8613 | −0.063 | 0.0159 |
| Our DFT code | r2scan+rvv10 | 500 | At14Mg7 | 78.550 | 6 | −262179.87428 | −0.3158 2.8598 | −0.081 | 0.0159 |
| Our DFT code | r2scan+rvv10 | 500 | Mg1At2 | 37.498 | 62 | −37454.47736 | 6.2999 9.2764 | 0.039 | 0.0221 |
| Our DFT code | r2scan+rvv10 | 500 | At6Mg3 | 56.672 | 7 | −112363.13367 | 2.1175 5.2644 | 0.094 | 0.0131 |
| Our DFT code | r2scan+rvv10 | 500 | At6Mg3 | 56.672 | 9 | −112363.20743 | 2.1116 5.2603 | 0.021 | 0.0151 |
| Our DFT code | r2scan+rvv10 | 500 | Mg1At2 | 37.498 | 21 | −37454.47836 | 6.2997 9.2764 | 0.031 | 0.0213 |
| VASP | r2scan+rvv10 | 600 | Mg1At2 | 37.498 | 25 | −125.35427 |  | −0.029 | 0.0085 |

Further known sources of error: the limited number of empty bands; the PAW files or their frozen cores.
